# A search for the first reaction for F1-1: K5Mn5Se3Br9

Its self-consistent runs, the preliminary ones and those for corrections included. Energies and band edges depend on the cutoff and k-points, and different programs and functionals share no zero
| Program | Functional | Cutoff (eV) | Cell | Å³/atom | k-points | Energy (eV) | Pressure (GPa) | Largest force (eV/Å) |
| --- | --- | --- | --- | --- | --- | --- | --- | --- |
| VASP | r2scan+rvv10 (spin) | 500 | Mn2Se2 | 20.629 | 10 | −63.75210 |  | 0.0000 |
| VASP | r2scan+rvv10 (spin) | 600 | Mn2Se2 | 20.447 | 10 | −63.77496 | 0.106 | 0.0000 |
| VASP | r2scan+rvv10 (spin) | 600 | Mn2Se2 | 20.380 | 21 | −63.79123 | 0.049 | 0.0000 |
| VASP | r2scan+rvv10 (spin) | 500 | Mn2Se2 | 20.380 | 30 | −64.11604 |  | 0.0000 |
| VASP | r2scan+rvv10 (spin) | 500 | Mn2Se2 | 20.380 | 30 | −63.77420 |  | 0.0000 |
| VASP | r2scan+rvv10 (spin) | 500 | Mn4Se4 | 20.380 | 55 | −127.95831 |  | 0.1312 |
| VASP | r2scan+rvv10 (spin) | 500 | Mn2Se2 | 20.380 | 50 | −63.77417 |  | 0.0000 |
| VASP | r2scan+rvv10 (spin) | 500 | Mn4Se4 | 20.380 | 39 | −127.89811 |  | 0.0191 |
| VASP | r2scan+rvv10 (spin) | 500 | Mn4Se4 | 20.380 | 39 | −128.01638 |  | 0.0714 |
| VASP | r2scan+rvv10 (spin) | 600 | Mn2Se2 | 19.524 | 8 | −64.12180 | 0.080 | 0.0000 |
| VASP | r2scan+rvv10 (spin) | 600 | Mn2Se2 | 19.524 | 30 | −64.17398 | −0.031 | 0.0000 |
| VASP | r2scan+rvv10 (spin) | 500 | K4Mn4Br12 | 28.958 | 5 | −284.58153 |  | 0.0413 |
| VASP | r2scan+rvv10 (spin) | 600 | K4Mn4Br12 | 27.888 | 4 | −284.69093 | 0.003 | 0.0023 |
| VASP | r2scan+rvv10 (spin) | 500 | K4Mn4Br12 | 27.888 | 5 | −284.64374 |  | 0.0125 |
| VASP | r2scan+rvv10 (spin) | 500 | K4Mn4Br12 | 27.888 | 5 | −284.64651 |  | 0.0053 |
| VASP | r2scan+rvv10 (spin) | 500 | K4Mn4Br12 | 27.888 | 5 | −284.65031 |  | 0.0062 |
| VASP | r2scan+rvv10 (spin) | 600 | K4Mn4Br12 | 27.888 | 16 | −284.70297 | 0.014 | 0.0050 |
| VASP | r2scan+rvv10 (spin) | 500 | K8Mn2Br12 | 32.987 | 4 | −293.40347 |  | 0.0446 |
| VASP | r2scan+rvv10 (spin) | 600 | K8Mn2Br12 | 31.627 | 2 | −293.50668 | −0.000 | 0.0014 |
| VASP | r2scan+rvv10 (spin) | 500 | K8Mn2Br12 | 31.627 | 4 | −293.47887 |  | 0.0069 |
| VASP | r2scan+rvv10 (spin) | 500 | K8Mn2Br12 | 31.627 | 4 | −293.47726 |  | 0.0062 |
| VASP | r2scan+rvv10 (spin) | 600 | K8Mn2Br12 | 31.627 | 8 | −293.51978 | 0.015 | 0.0048 |
| VASP | r2scan+rvv10 | 600 | O1H2 | 650.000 | 1 | −15.06425 | −0.002 | 0.0013 |
| VASP | r2scan+rvv10 | 600 | O1H2 | 650.000 | 1 | −15.06427 | −0.002 | 0.0012 |
| VASP | r2scan+rvv10 (spin) | 500 | H24O12 | 7.553 | 6 | −189.25167 |  | 0.1471 |
| VASP | r2scan+rvv10 | 600 | H24O12 | 7.623 | 6 | −189.36404 | 0.038 | 0.0118 |
| VASP | r2scan+rvv10 | 600 | H24O12 | 7.623 | 16 | −189.36405 | −0.232 | 0.0119 |
| VASP | r2scan+rvv10 (spin) | 500 | H24O12 | 7.799 | 6 | −189.14530 |  | 0.1302 |
| VASP | r2scan+rvv10 | 600 | H24O12 | 7.701 | 6 | −189.29031 | 0.011 | 0.0062 |
| VASP | r2scan+rvv10 | 600 | H24O12 | 7.701 | 18 | −189.29003 | −0.193 | 0.0065 |
| VASP | r2scan+rvv10 (spin) | 500 | H8O4 | 6.227 | 12 | −63.04217 |  | 0.1829 |
| VASP | r2scan+rvv10 | 600 | H8O4 | 6.064 | 12 | −63.09340 | 0.126 | 0.0226 |
| VASP | r2scan+rvv10 | 600 | H8O4 | 6.064 | 40 | −63.09294 | −0.169 | 0.0225 |
| VASP | r2scan+rvv10 (spin) | 500 | Mn1H4Br2O2 | 15.408 | 14 | −77.47530 |  | 0.0663 |
| VASP | r2scan+rvv10 (spin) | 600 | Mn1H4Br2O2 | 14.320 | 11 | −77.54669 | 0.013 | 0.0163 |
| VASP | r2scan+rvv10 (spin) | 500 | Mn2H8Br4O4 | 14.320 | 8 | −155.06469 |  | 0.1058 |
| VASP | r2scan+rvv10 (spin) | 500 | Mn1H4Br2O2 | 14.320 | 14 | −77.51816 |  | 0.1023 |
| VASP | r2scan+rvv10 (spin) | 500 | Mn1H4Br2O2 | 14.320 | 14 | −77.51911 |  | 0.0977 |
| VASP | r2scan+rvv10 (spin) | 500 | Mn2H8Br4O4 | 14.320 | 10 | −155.05457 |  | 0.0827 |
| VASP | r2scan+rvv10 (spin) | 500 | Mn2H8Br4O4 | 14.320 | 8 | −155.04775 |  | 0.0951 |
| VASP | r2scan+rvv10 (spin) | 600 | Mn2H8Br4O4 | 14.320 | 24 | −155.11403 | −0.119 | 0.0321 |
| VASP | r2scan+rvv10 (spin) | 500 | K1Br1 | 36.099 | 8 | −25.18646 |  | 0.0000 |
| VASP | r2scan+rvv10 | 600 | K1Br1 | 34.927 | 8 | −25.19224 | 0.014 | 0.0000 |
| VASP | r2scan+rvv10 | 600 | K1Br1 | 34.927 | 20 | −25.19265 | 0.019 | 0.0000 |
| VASP | r2scan+rvv10 (spin) | 500 | H36Br4O16 | 9.977 | 7 | −322.82420 |  | 0.2089 |
| VASP | r2scan+rvv10 | 600 | H36Br4O16 | 9.256 | 6 | −323.13752 | 0.022 | 0.0352 |
| VASP | r2scan+rvv10 | 600 | H36Br4O16 | 9.256 | 26 | −323.14011 | −0.145 | 0.0359 |
| VASP | r2scan+rvv10 (spin) | 500 | Mn2O2H2Br2 | 15.296 | 15 | −87.70847 |  | 0.0757 |
| VASP | r2scan+rvv10 (spin) | 600 | Mn2O2H2Br2 | 15.365 | 13 | −87.73738 | −0.006 | 0.0112 |
| VASP | r2scan+rvv10 (spin) | 500 | Mn2O2H2Br2 | 15.365 | 13 | −87.71613 |  | 0.0573 |
| VASP | r2scan+rvv10 (spin) | 500 | Mn2O2H2Br2 | 15.365 | 13 | −87.71052 |  | 0.0581 |
| VASP | r2scan+rvv10 (spin) | 500 | Mn4O4H4Br4 | 15.365 | 9 | −175.43492 |  | 0.0639 |
| VASP | r2scan+rvv10 (spin) | 500 | Mn2O2H2Br2 | 15.365 | 18 | −87.71061 |  | 0.0570 |
| VASP | r2scan+rvv10 (spin) | 500 | Mn4O4H4Br4 | 15.365 | 9 | −175.43140 |  | 0.0575 |
| VASP | r2scan+rvv10 (spin) | 600 | Mn2O2H2Br2 | 15.365 | 50 | −87.74429 | −0.164 | 0.0251 |
